# Searches of neighbouring compositions: BaSrV3PbO9

DFT here is VASP in r²SCAN+rVV10. “The potential” is a learned interatomic potential.

BaSr2V2O8, as DFT relaxed it:
R-3; a 5.640, b 5.640, c 20.397, α 90.0, β 90.0, γ 120.0
Ba 3b 0.333 0.667 0.167
Sr 6c 0.000 0.000 0.297
V 6c 0.000 0.000 0.091
O 6c 0.000 0.000 0.174
O 18f 0.674 0.882 0.062
Ba has 6 O at 2.72 Å; Sr has 7 O at 2.51–2.62 Å; V has 4 O at 1.70–1.71 Å.

The relaxation of BaSr2V2O8 on the coarser k-mesh, printed by the script:
step   energy/eV  volume/Å³  force/(eV/Å)  pressure/GPa  cycles
   1  -185.70339    187.355        0.1569        -0.255      13
   2  -185.70458    186.945        0.0827        -0.069      15
   3  -185.70693    187.292        0.0296         0.039      16
   4  -185.70704    187.267         0.004          0.06      18

VASP's OSZICAR for BaSr2V2O8, on the final 5×5×4 k-mesh:
       N       E                     dE             d eps       ncg     rms          rms(c)
DAV:   1    -0.187656064842E+03   -0.18766E+03   -0.60590E+00 10992   0.534E+01    0.143E+01
DAV:   2    -0.187273947402E+03    0.38212E+00   -0.70168E+00 10744   0.681E+01    0.124E+01
DAV:   3    -0.185733669364E+03    0.15403E+01   -0.22690E+00 10864   0.476E+01    0.489E+00
DAV:   4    -0.185713360795E+03    0.20309E-01   -0.31994E-01 11656   0.905E+00    0.855E-01
DAV:   5    -0.185708972983E+03    0.43878E-02   -0.21385E-02 11384   0.189E+00    0.363E-01
DAV:   6    -0.185707253303E+03    0.17197E-02   -0.77718E-03 10832   0.103E+00    0.122E-01
DAV:   7    -0.185707343298E+03   -0.89994E-04   -0.85145E-04 10552   0.259E-01    0.117E-01
DAV:   8    -0.185707318563E+03    0.24735E-04   -0.12207E-04 11664   0.201E-01    0.601E-02
DAV:   9    -0.185707317127E+03    0.14365E-05   -0.80189E-05 10568   0.692E-02    0.327E-02
DAV:  10    -0.185707312095E+03    0.50316E-05   -0.13036E-05  6576   0.739E-02    0.110E-02
DAV:  11    -0.185707313808E+03   -0.17127E-05   -0.19063E-05  6896   0.453E-02
   1 F= -.18570731E+03 E0= -.18570731E+03  d E =-.107105E-66

BaV2Pb2O8, as DFT relaxed it:
P21/c; a 7.570, b 6.087, c 9.554, α 90.0, β 114.0, γ 90.0
Ba 2b 0.500 0.000 0.000
V 4e 0.721 0.528 0.906
Pb 4e 0.884 0.089 0.789
O 4e 0.226 0.700 0.978
O 4e 0.519 0.433 0.195
O 4e 0.176 0.520 0.224
O 4e 0.812 0.745 0.515
Ba has 10 O at 2.70–3.20 Å; V has 4 O at 1.69–1.73 Å; Pb has 5 O at 2.42–2.61 Å.

The relaxation of BaV2Pb2O8 on the coarser k-mesh, printed by the script:
step   energy/eV  volume/Å³  force/(eV/Å)  pressure/GPa  cycles
   1  -496.95967     402.95        0.3607         0.172      10
   2  -496.94038    395.632        0.3865         1.064      12
   3  -496.99647    402.815        0.0542        -0.112      33
   4   -496.9976    401.543        0.0281         0.146      12
   5   -496.9985    402.137        0.0044         0.008      14

VASP's OSZICAR for BaV2Pb2O8, on the final 4×4×3 k-mesh:
       N       E                     dE             d eps       ncg     rms          rms(c)
DAV:   1    -0.500544568476E+03   -0.50054E+03   -0.20326E+01 14064   0.441E+01    0.133E+01
DAV:   2    -0.499777960432E+03    0.76661E+00   -0.15777E+01 14136   0.594E+01    0.140E+01
DAV:   3    -0.497011041700E+03    0.27669E+01   -0.38564E+00 13616   0.456E+01    0.216E+00
DAV:   4    -0.497022057353E+03   -0.11016E-01   -0.63605E-01 15104   0.626E+00    0.739E-01
DAV:   5    -0.497023053871E+03   -0.99652E-03   -0.87197E-02 14560   0.180E+00    0.420E-01
DAV:   6    -0.497023316247E+03   -0.26238E-03   -0.13441E-02 14224   0.105E+00    0.151E-01
DAV:   7    -0.497023437803E+03   -0.12156E-03   -0.19464E-03 14928   0.366E-01    0.800E-02
DAV:   8    -0.497023500522E+03   -0.62719E-04   -0.59723E-04 14584   0.224E-01    0.547E-02
DAV:   9    -0.497023500748E+03   -0.22571E-06   -0.10072E-04 11320   0.126E-01    0.307E-02
DAV:  10    -0.497023488516E+03    0.12232E-04   -0.30451E-05  8224   0.568E-02    0.157E-02
DAV:  11    -0.497023485721E+03    0.27955E-05   -0.11203E-05  6632   0.380E-02
   1 F= -.49702349E+03 E0= -.49702349E+03  d E =-.437435E-70

SrV2Pb2O8, as DFT relaxed it:
P21/c; a 7.464, b 6.184, c 9.350, α 90.0, β 115.3, γ 90.0
Sr 2b 0.500 0.500 0.500
V 4e 0.705 0.483 0.904
Pb 4e 0.890 0.590 0.291
O 4e 0.220 0.761 0.478
O 4e 0.537 0.957 0.722
O 4e 0.247 0.208 0.475
O 4e 0.174 0.023 0.716
Sr has 8 O at 2.55–2.74 Å; V has 4 O at 1.69–1.73 Å; Pb has 5 O at 2.36–2.60 Å.

The relaxation of SrV2Pb2O8 on the coarser k-mesh, printed by the script:
step   energy/eV  volume/Å³  force/(eV/Å)  pressure/GPa  cycles
   1  -481.15663    390.839        0.2972         0.105      10
   2  -481.13492    383.057        0.3252         1.182      13
   3  -481.18783    390.078         0.036        -0.031      26

VASP's OSZICAR for SrV2Pb2O8, on the final 4×4×3 k-mesh:
       N       E                     dE             d eps       ncg     rms          rms(c)
DAV:   1    -0.485565564115E+03   -0.48557E+03   -0.11785E+01 11864   0.598E+01    0.204E+01
DAV:   2    -0.484779832803E+03    0.78573E+00   -0.15168E+01 11256   0.725E+01    0.177E+01
DAV:   3    -0.481261857952E+03    0.35180E+01   -0.45755E+00 10800   0.553E+01    0.619E+00
DAV:   4    -0.481197046056E+03    0.64812E-01   -0.59179E-01 11840   0.102E+01    0.102E+00
DAV:   5    -0.481201705286E+03   -0.46592E-02   -0.75407E-02 11960   0.299E+00    0.307E-01
DAV:   6    -0.481202104406E+03   -0.39912E-03   -0.88971E-03 12304   0.549E-01    0.165E-01
DAV:   7    -0.481202231292E+03   -0.12689E-03   -0.10464E-03 11928   0.328E-01    0.916E-02
DAV:   8    -0.481202234827E+03   -0.35350E-05   -0.12550E-04  9400   0.110E-01    0.378E-02
DAV:   9    -0.481202237010E+03   -0.21830E-05   -0.16080E-05  5752   0.508E-02
   1 F= -.48120224E+03 E0= -.48120224E+03  d E =-.328806E-56

BaSrV2PbO8, as DFT relaxed it:
P-1; a 5.718, b 7.561, c 9.601, α 111.9, β 90.0, γ 90.8
Ba 2i 0.782 0.246 0.753
Sr 2i 0.243 0.173 0.078
V 2i 0.272 0.571 0.859
V 2i 0.739 0.063 0.333
Pb 2i 0.754 0.638 0.501
O 2i 0.313 0.799 0.985
O 2i 0.242 0.420 0.952
O 2i 0.070 0.991 0.813
O 2i 0.027 0.553 0.750
O 2i 0.825 0.271 0.475
O 2i 0.752 0.882 0.400
O 2i 0.497 0.483 0.263
O 2i 0.458 0.085 0.281
Ba has 8 O at 2.67–3.03 Å; Sr has 8 O at 2.58–2.75 Å; V has 4 O at 1.69–1.72 Å; Pb has 6 O at 2.38–2.73 Å.

The relaxation of BaSrV2PbO8 on the coarser k-mesh, printed by the script:
step   energy/eV  volume/Å³  force/(eV/Å)  pressure/GPa  cycles
   1  -434.16276     386.15         0.259        -0.007      12
   2  -434.12989    378.467        0.2908         1.283      13
   3  -434.18232     386.35        0.0518        -0.091      34
   4  -434.18157    385.144        0.0793         0.184      17
   5  -434.18581    385.184        0.0393         0.105      22

VASP's OSZICAR for BaSrV2PbO8, on the final 4×4×3 k-mesh:
       N       E                     dE             d eps       ncg     rms          rms(c)
DAV:   1    -0.434667917480E+03   -0.43467E+03   -0.60308E+00 13296   0.276E+01    0.116E+01
DAV:   2    -0.434648956051E+03    0.18961E-01   -0.17502E+00 13024   0.285E+01    0.907E+00
DAV:   3    -0.434240966668E+03    0.40799E+00   -0.70129E-01 13272   0.205E+01    0.545E+00
DAV:   4    -0.434204993971E+03    0.35973E-01   -0.13004E-01 14160   0.484E+00    0.964E-01
DAV:   5    -0.434204275017E+03    0.71895E-03   -0.18516E-02 14584   0.143E+00    0.405E-01
DAV:   6    -0.434204255997E+03    0.19020E-04   -0.43819E-03 14224   0.752E-01    0.171E-01
DAV:   7    -0.434204101196E+03    0.15480E-03   -0.84298E-04 13952   0.452E-01    0.616E-02
DAV:   8    -0.434204050410E+03    0.50786E-04   -0.34928E-04 12928   0.172E-01    0.588E-02
DAV:   9    -0.434204053522E+03   -0.31117E-05   -0.40165E-05  8816   0.711E-02
   1 F= -.43420405E+03 E0= -.43420405E+03  d E =-.168947E-16

Ba2V2PbO8, as DFT relaxed it:
P21/c; a 9.561, b 5.921, c 15.486, α 90.0, β 111.6, γ 90.0
Ba 4e 0.751 0.780 0.125
Ba 4e 0.937 0.756 0.917
V 4e 0.661 0.257 0.974
V 4e 0.154 0.739 0.218
Pb 4e 0.488 0.329 0.178
O 4e 0.734 0.492 0.772
O 4e 0.423 0.762 0.946
O 4e 0.732 0.023 0.757
O 4e 0.525 0.284 0.864
O 4e 0.771 0.491 0.993
O 4e 0.227 0.973 0.015
O 4e 0.939 0.202 0.209
O 4e 0.027 0.756 0.108
Ba has 9 or 10 O at 2.64–3.17 Å; V has 4 O at 1.69–1.74 Å; Pb has 4 O at 2.37–2.72 Å.

The relaxation of Ba2V2PbO8 on the coarser k-mesh, printed by the script:
step   energy/eV  volume/Å³  force/(eV/Å)  pressure/GPa  cycles
   1   -899.8936    818.184        0.3292         0.083      14
   2   -899.8554     801.92        0.3581         1.107      12
   3  -899.96109    816.314        0.0707         0.028      23
   4   -899.9571    814.017        0.0519          0.14      13
   5  -899.96655    815.111        0.0138         0.032      13

VASP's OSZICAR for Ba2V2PbO8, on the final 4×3×2 k-mesh:
       N       E                     dE             d eps       ncg     rms          rms(c)
DAV:   1    -0.900491692697E+03   -0.90049E+03   -0.13863E+01 12132   0.185E+01    0.436E+00
DAV:   2    -0.900131313805E+03    0.36038E+00   -0.22756E+00 12843   0.147E+01    0.267E+00
DAV:   3    -0.900040368879E+03    0.90945E-01   -0.44241E-01 12834   0.784E+00    0.180E+00
DAV:   4    -0.900002215704E+03    0.38153E-01   -0.12819E-01 13086   0.283E+00    0.852E-01
DAV:   5    -0.899997313327E+03    0.49024E-02   -0.47764E-02 13104   0.104E+00    0.462E-01
DAV:   6    -0.899997133029E+03    0.18030E-03   -0.12147E-02 12618   0.825E-01    0.220E-01
DAV:   7    -0.899997153186E+03   -0.20157E-04   -0.36880E-03 12888   0.636E-01    0.126E-01
DAV:   8    -0.899997010182E+03    0.14300E-03   -0.48692E-04 11007   0.292E-01    0.550E-02
DAV:   9    -0.899997078360E+03   -0.68178E-04   -0.43642E-04 11871   0.984E-02    0.356E-02
DAV:  10    -0.899997062421E+03    0.15939E-04   -0.25899E-05  5940   0.597E-02    0.164E-02
DAV:  11    -0.899997060873E+03    0.15487E-05   -0.23249E-05  5670   0.388E-02
   1 F= -.89999706E+03 E0= -.89999706E+03  d E =-.105634E-36

V2Pb3O8, as DFT relaxed it:
C2; a 9.338, b 6.179, c 7.449, α 90.0, β 116.5, γ 90.0
V 4c 0.908 0.495 0.205
Pb 4c 0.281 0.450 0.386
Pb 2a 0.000 0.999 0.000
O 4c 0.777 0.443 0.963
O 4c 0.796 0.550 0.330
O 4c 0.042 0.702 0.238
O 4c 0.972 0.272 0.700
V has 4 O at 1.70–1.73 Å; Pb has 5 or 8 O at 2.41–2.78 Å.

The relaxation of V2Pb3O8 on the coarser k-mesh, printed by the script:
step   energy/eV  volume/Å³  force/(eV/Å)  pressure/GPa  cycles
   1    -271.894    197.928        0.3337        -2.188      10
   2   -271.9141    193.993        0.3429        -1.361      12
   3  -271.92173     191.41        0.0685         0.335      13
   4  -271.92613      192.3         0.123          0.28      12
   5  -271.92792    192.381        0.0074        -0.037      12

VASP's OSZICAR for V2Pb3O8, on the final 5×5×4 k-mesh:
       N       E                     dE             d eps       ncg     rms          rms(c)
DAV:   1    -0.272246740779E+03   -0.27225E+03   -0.24003E+00  9000   0.300E+01    0.430E+00
DAV:   2    -0.272319377973E+03   -0.72637E-01   -0.16242E+00  9472   0.321E+01    0.517E+00
DAV:   3    -0.271922830251E+03    0.39655E+00   -0.48700E-01  9672   0.202E+01    0.887E-01
DAV:   4    -0.271927758860E+03   -0.49286E-02   -0.55670E-02  9712   0.186E+00    0.422E-01
DAV:   5    -0.271927891368E+03   -0.13251E-03   -0.65247E-03 10208   0.126E+00    0.136E-01
DAV:   6    -0.271927822604E+03    0.68764E-04   -0.76304E-04  9600   0.478E-01    0.350E-02
DAV:   7    -0.271927832824E+03   -0.10220E-04   -0.11479E-04  9960   0.134E-01    0.149E-02
DAV:   8    -0.271927831840E+03    0.98373E-06   -0.44850E-06  5024   0.518E-02
   1 F= -.27192783E+03 E0= -.27192783E+03  d E =-.235837-119

Sr2V2PbO8, as DFT relaxed it:
P21/c; a 7.475, b 5.631, c 18.924, α 90.0, β 110.2, γ 90.0
Sr 4e 0.833 0.756 0.960
Sr 4e 0.736 0.313 0.617
V 4e 0.568 0.270 0.930
V 4e 0.959 0.278 0.833
Pb 4e 0.641 0.824 0.752
O 4e 0.414 0.230 0.977
O 4e 0.151 0.221 0.807
O 4e 0.793 0.304 0.994
O 4e 0.754 0.215 0.757
O 4e 0.517 0.513 0.871
O 4e 0.048 0.065 0.640
O 4e 0.442 0.526 0.626
O 4e 0.013 0.581 0.596
Sr has 8 or 9 O at 2.53–2.92 Å; V has 4 O at 1.69–1.73 Å; Pb has 3 O at 2.28–2.46 Å.

The relaxation of Sr2V2PbO8 on the coarser k-mesh, printed by the script:
step   energy/eV  volume/Å³  force/(eV/Å)  pressure/GPa  cycles
   1  -836.87698    751.838        0.3587         -0.03      10
   2  -836.83787    736.893        0.3809         1.308      28
   3  -836.93845    748.803        0.0827        -0.033      13
   4  -836.93913    747.177        0.0805         0.117      14
   5  -836.94611    747.722        0.0189         0.003      23

VASP's OSZICAR for Sr2V2PbO8, on the final 4×3×2 k-mesh:
       N       E                     dE             d eps       ncg     rms          rms(c)
DAV:   1    -0.837510743278E+03   -0.83751E+03   -0.11105E+01 12303   0.213E+01    0.242E+01
DAV:   2    -0.837543449096E+03   -0.32706E-01   -0.27577E+00 12798   0.233E+01    0.140E+01
DAV:   3    -0.838268201831E+03   -0.72475E+00   -0.30342E+00 12078   0.314E+01    0.994E+00
DAV:   4    -0.836937554531E+03    0.13306E+01   -0.77096E-01 12123   0.153E+01    0.119E+00
DAV:   5    -0.836950713910E+03   -0.13159E-01   -0.22527E-01 12924   0.310E+00    0.640E-01
DAV:   6    -0.836949755614E+03    0.95830E-03   -0.22705E-02 13392   0.108E+00    0.591E-01
DAV:   7    -0.836949676188E+03    0.79426E-04   -0.40427E-03 12879   0.722E-01    0.409E-01
DAV:   8    -0.836949066994E+03    0.60919E-03   -0.10398E-03 11421   0.421E-01    0.212E-01
DAV:   9    -0.836948890198E+03    0.17680E-03   -0.60702E-04 11871   0.175E-01    0.975E-02
DAV:  10    -0.836948871102E+03    0.19097E-04   -0.54568E-05  6498   0.600E-02    0.687E-02
DAV:  11    -0.836948858230E+03    0.12872E-04   -0.93889E-05  7074   0.623E-02
   1 F= -.83694886E+03 E0= -.83694886E+03  d E =-.214160-126

The lowest states of the two searches for BaSrV2PbO8, in the potential:
group  atoms  Å³/atom  meV/atom
P-1       26    14.85       0.0
P-1       26    14.85       0.0
P1        52    15.07       0.8
P1        52    15.07       0.8
P1        26    14.85       1.2
P1        26    14.85       1.2
P1        26    15.01       1.2
P1        26    15.01       1.2
P1        26    15.05       1.8
P1        26    15.05       1.8
P-1       52    14.66       3.0
P-1       52    14.66       3.0

The lowest of them:
P-1; a 5.726, b 7.548, c 9.654, α 67.8, β 89.9, γ 89.0
Ba 2i 0.215 0.243 0.248
Sr 2i 0.757 0.174 0.917
V 2i 0.726 0.570 0.136
V 2i 0.260 0.064 0.668
Pb 2i 0.246 0.634 0.510
O 2i 0.684 0.801 0.012
O 2i 0.759 0.421 0.043
O 2i 0.927 0.991 0.185
O 2i 0.968 0.550 0.249
O 2i 0.171 0.273 0.525
O 2i 0.245 0.881 0.603
O 2i 0.506 0.486 0.741
O 2i 0.543 0.087 0.716
Ba has 8 O at 2.65–3.00 Å; Sr has 8 O at 2.58–2.71 Å; V has 4 O at 1.69–1.73 Å; Pb has 6 O at 2.35–2.72 Å.

The lowest states of the two searches for Ba2V2PbO8, in the potential:
group  atoms  Å³/atom  meV/atom
P21/c     52    15.73       0.0
P21/c     52    15.72       1.2
P21       26    15.61       1.8
P21       26    15.62       1.8
C2        26    15.55       2.6
C2        26    15.55       2.6
P-1       52    15.65       4.7
P1        52    15.59       5.5
P-1       52    15.66       5.9
P-1       52    15.66       5.9
P1        26    15.53       6.0
P1        13    15.45       6.7

The lowest of them:
P21/c; a 9.561, b 5.926, c 15.512, α 90.0, β 111.4, γ 90.0
Ba 4e 0.753 0.286 0.627
Ba 4e 0.934 0.256 0.417
V 4e 0.664 0.759 0.477
V 4e 0.151 0.240 0.717
Pb 4e 0.495 0.837 0.678
O 4e 0.738 0.991 0.274
O 4e 0.418 0.265 0.442
O 4e 0.733 0.521 0.255
O 4e 0.524 0.789 0.367
O 4e 0.774 0.993 0.496
O 4e 0.225 0.469 0.514
O 4e 0.944 0.700 0.711
O 4e 0.026 0.261 0.607
Ba has 9 or 10 O at 2.64–3.12 Å; V has 4 O at 1.69–1.75 Å; Pb has 3 O at 2.31–2.37 Å.

The lowest states of the two searches for Sr2V2PbO8, in the potential:
group  atoms  Å³/atom  meV/atom
P21/c     52    14.46       0.0
P21/c     52    14.46       0.0
P1        26    14.40       1.8
P1        26    14.40       1.8
P-1       26    14.32       3.2
P-1       26    14.32       3.2
P21       52    14.43       4.1
P21       52    14.43       4.1
C2        26    14.39       6.1
C2        26    14.39       6.1
P1        52    14.29       6.4
P1        52    14.29       6.4

The lowest of them:
P21/c; a 7.476, b 5.651, c 18.938, α 90.0, β 110.0, γ 90.0
Sr 4e 0.832 0.255 0.458
Sr 4e 0.734 0.813 0.117
V 4e 0.569 0.770 0.431
V 4e 0.962 0.776 0.334
Pb 4e 0.637 0.335 0.248
O 4e 0.416 0.730 0.478
O 4e 0.158 0.718 0.308
O 4e 0.794 0.807 0.495
O 4e 0.760 0.711 0.257
O 4e 0.516 0.014 0.371
O 4e 0.045 0.562 0.140
O 4e 0.440 0.027 0.124
O 4e 0.010 0.081 0.095
Sr has 8 or 9 O at 2.54–2.95 Å; V has 4 O at 1.69–1.74 Å; Pb has 3 O at 2.24–2.38 Å.

The lowest states of the two searches for BaSr2V2O8, in the potential:
group  atoms  Å³/atom  meV/atom
R-3       13    14.41       0.0
R-3       13    14.42       0.0
P1        52    14.43       4.3
P1        52    14.43       4.3
P1        52    14.44       5.4
P1        52    14.43       5.8
P1        52    14.44       6.2
P1        52    14.44       6.2
P-1       52    14.46       7.7
P-1       52    14.46       8.0
P1        26    14.47       8.1
P1        52    14.46       8.2

The lowest of them:
R-3; a 5.644, b 5.644, c 20.373, α 90.0, β 90.0, γ 120.0
Ba 3b 0.333 0.667 0.167
Sr 6c 0.000 0.000 0.297
V 6c 0.000 0.000 0.091
O 6c 0.000 0.000 0.174
O 18f 0.674 0.886 0.062
Ba has 6 O at 2.71 Å; Sr has 7 O at 2.51–2.62 Å; V has 4 O at 1.70–1.72 Å.

The lowest states of the two searches for BaV2Pb2O8, in the potential:
group  atoms  Å³/atom  meV/atom
P21/c     26    15.50       0.0
P21/c     26    15.49       0.0
C2/c      26    15.37       5.7
C2/c      26    15.36       5.7
C2        13    15.29       6.6
C2        13    15.29       6.6
P-1       26    14.98       6.9
P-1       26    14.97       6.9
P1        26    15.08       7.2
P1        26    15.16       7.8
P1        26    15.16       7.8
P1        26    15.20       8.0

The lowest of them:
P-1; a 6.135, b 7.551, c 9.468, α 66.7, β 90.0, γ 90.0
Ba 1c 0.000 0.500 0.000
Ba 1f 0.500 0.000 0.500
V 2i 0.469 0.816 0.905
V 2i 0.031 0.316 0.405
Pb 2i 0.902 0.097 0.788
Pb 2i 0.598 0.597 0.288
O 2i 0.304 0.253 0.978
O 2i 0.573 0.318 0.199
O 2i 0.803 0.247 0.522
O 2i 0.073 0.181 0.302
O 2i 0.478 0.948 0.225
O 2i 0.255 0.295 0.516
O 2i 0.756 0.204 0.984
O 2i 0.979 0.552 0.275
Ba has 10 O at 2.70–3.20 Å; V has 4 O at 1.69–1.75 Å; Pb has 5 O at 2.37–2.58 Å.

The lowest states of the two searches for SrV2Pb2O8, in the potential:
group  atoms  Å³/atom  meV/atom
P21/c     26    15.03       0.0
P-1       26    14.64       2.5
P-1       26    14.64       2.5
P21/c     52    14.69       2.5
C2        13    14.71       3.6
C2        13    14.72       3.6
C2        52    14.88       3.7
P1        52    14.62       3.9
Fdd2      26    14.86       5.0
Fdd2      26    14.87       5.0
P1        26    14.55       5.3
P1        52    14.95       5.5

The lowest of them:
P21/c; a 7.445, b 6.233, c 9.316, α 90.0, β 115.3, γ 90.0
Sr 2b 0.500 0.000 0.000
V 4e 0.704 0.982 0.404
Pb 4e 0.889 0.098 0.790
O 4e 0.223 0.262 0.978
O 4e 0.538 0.458 0.225
O 4e 0.250 0.706 0.975
O 4e 0.171 0.524 0.215
Sr has 8 O at 2.55–2.74 Å; V has 4 O at 1.69–1.74 Å; Pb has 5 O at 2.33–2.60 Å.

The lowest states of the two searches for BaVO3, in the potential:
group  atoms  Å³/atom  meV/atom
R-3m      20    12.64       0.0
R-3m      20    12.64       0.0
P21       30    12.33       1.4
P21       30    12.33       1.4
C2        20    12.73       2.4
C2        20    12.73       2.4
C2/c      20    12.31       3.9
C2/c      20    12.31       3.9
P1        25    12.67       5.3
P1        25    12.67       5.3
C2        20    12.32       6.6
C2        20    12.32       6.6

The lowest of them:
R-3m; a 5.662, b 5.662, c 27.324, α 90.0, β 90.0, γ 120.0
Ba 6c 0.000 0.000 0.286
Ba 6c 0.000 0.000 0.129
V 3a 0.000 0.000 0.000
V 6c 0.333 0.667 0.075
V 3b 0.333 0.667 0.167
O 18h 0.498 0.996 0.293
O 18h 0.638 0.819 0.210
Ba has 12 O at 2.73–2.94 Å; V has 6 O at 1.86–2.01 Å; V–V contacts of 2.52 Å.

The lowest states of the two searches for BaSrV2O6, in the potential:
group   atoms  Å³/atom  meV/atom
P4/mmm     10    11.56       0.0
P4/mmm     10    11.56       0.0
P4mm       30    11.57       0.5
P4/mmm     20    11.57       0.7
P4/mmm     20    11.57       0.7
Pmm2       30    11.56       0.7
Pmm2       30    11.56       0.7
P1         30    11.79       0.8
P2/m       30    11.56       1.1
Cmmm       20    11.56       1.7
Pm         30    11.56       1.8
I4mm       30    11.57       1.9

The lowest of them:
P4/mmm; a 3.868, b 3.868, c 7.728, α 90.0, β 90.0, γ 90.0
Ba 1d 0.500 0.500 0.500
Sr 1c 0.500 0.500 0.000
V 2g 0.000 0.000 0.755
O 1a 0.000 0.000 0.000
O 1b 0.000 0.000 0.500
O 4i 0.000 0.500 0.758
Ba has 12 O at 2.74–2.78 Å; Sr has 12 O at 2.69–2.74 Å; V has 6 O at 1.89–1.97 Å.

The lowest states of the two searches for BaV2PbO6, in the potential:
group  atoms  Å³/atom  meV/atom
P21/m     20    15.37       0.0
P21/m     20    15.36       0.0
P-1       20    15.19       2.2
P21       20    17.21       3.7
P21       20    17.21       3.7
Pm        20    15.38      10.9
Pm        20    15.38      10.9
Pm        20    15.07      11.1
I4mm      10    13.02      12.0
I4mm      10    13.03      12.0
P-1       20    18.31      12.3
P21/m     20    15.54      13.3

The lowest of them:
P21/m; a 6.093, b 3.937, c 12.836, α 90.0, β 93.5, γ 90.0
Ba 2e 0.880 0.750 0.347
V 2e 0.588 0.750 0.579
V 2e 0.024 0.250 0.913
Pb 2e 0.504 0.250 0.138
O 2e 0.832 0.250 0.816
O 2e 0.708 0.750 0.148
O 2e 0.934 0.250 0.054
O 2e 0.866 0.750 0.578
O 2e 0.463 0.750 0.441
O 2e 0.412 0.750 0.689
Ba has 8 O at 2.65–2.98 Å; V has 5 O at 1.66–2.02 Å, not counting any longer bonds; Pb has 3 O at 2.24–2.33 Å.

The lowest states of the two searches for SrV2PbO6, in the potential:
group   atoms  Å³/atom  meV/atom
P21/m      20    14.30       0.0
P4/mmm     30    11.30       3.9
P4/mmm     20    11.30       4.2
P4/mmm     20    11.30       4.2
Pmmm       30    11.30       4.5
P4mm       30    11.30       4.6
Pmma       20    11.30       5.0
Pmma       20    11.30       5.0
P2/m       30    11.30       5.1
Pmm2       30    11.30       5.2
Pmm2       30    11.30       5.2
I4mm       30    11.30       5.3

The lowest of them:
P21/m; a 5.925, b 3.893, c 12.466, α 90.0, β 95.9, γ 90.0
Sr 2e 0.631 0.750 0.651
V 2e 0.524 0.750 0.909
V 2e 0.093 0.250 0.582
Pb 2e 0.003 0.250 0.864
O 2e 0.900 0.250 0.688
O 2e 0.036 0.750 0.561
O 2e 0.328 0.750 0.804
O 2e 0.795 0.750 0.848
O 2e 0.381 0.250 0.585
O 2e 0.573 0.250 0.947
Sr has 8 O at 2.53–2.94 Å; V has 5 O at 1.66–2.02 Å, not counting any longer bonds; Pb has 3 O at 2.22–2.30 Å.

The lowest states of the two searches for BaSrV3PbO8, in the potential:
group  atoms  Å³/atom  meV/atom
P1        28    12.77       0.0
P-1       28    12.76       0.1
P-1       28    12.76       3.1
P-1       28    12.76       3.1
P1        28    12.78       3.9
P1        28    12.78       3.9
P1        28    12.78       4.2
P1        28    12.78       4.2
P1        28    12.77       4.7
P1        28    12.78       4.8
P1        28    12.78       4.8
P1        28    12.77       5.4

The lowest of them:
P1; a 5.653, b 6.909, c 9.654, α 107.5, β 95.8, γ 90.5
Ba 0.236 0.130 0.421
Ba 0.761 0.866 0.577
Sr 0.280 0.605 0.734
Sr 0.716 0.394 0.260
V 0.718 0.894 0.234
V 0.281 0.104 0.763
V 0.208 0.142 0.071
V 0.791 0.855 0.926
V 0.230 0.626 0.411
V 0.765 0.369 0.582
Pb 0.229 0.636 0.099
Pb 0.774 0.357 0.893
O 0.083 0.960 0.878
O 0.433 0.046 0.157
O 0.917 0.035 0.119
O 0.569 0.955 0.843
O 0.350 0.300 0.965
O 0.653 0.698 0.033
O 0.166 0.391 0.214
O 0.822 0.605 0.776
O 0.030 0.243 0.691
O 0.470 0.734 0.304
O 0.970 0.756 0.309
O 0.527 0.264 0.690
O 0.734 0.130 0.410
O 0.264 0.872 0.592
O 0.493 0.500 0.494
O 0.996 0.501 0.498
Ba has 12 O at 2.76–3.16 Å; Sr has 8 or 9 O at 2.56–3.05 Å; V has 5 or 6 O at 1.69–2.13 Å, not counting any longer bonds; Pb has 5 O at 2.21–2.63 Å.

The lowest states of the two searches for BaSrV3PbO10, in the potential:
group  atoms  Å³/atom  meV/atom
Cm        16    15.13       0.0
P1        16    15.39       2.8
Cm        32    15.15       3.7
Cm        16    15.17       7.3
P1        16    14.36       7.7
P1        16    14.36       7.7
P-1       32    14.22       7.7
P1        32    14.72      12.4
Pc        64    15.04      12.6
Pc        32    15.02      12.8
P1        16    15.44      13.8
P1        32    15.32      14.4

The lowest of them:
Cm; a 12.591, b 5.362, c 7.222, α 90.0, β 96.7, γ 90.0
Ba 2a 0.699 0.500 0.036
Sr 2a 0.781 0.000 0.464
V 2a 0.857 0.000 0.926
V 2a 0.505 0.000 0.313
V 2a 0.557 0.500 0.458
Pb 2a 0.963 0.500 0.763
O 4b 0.949 0.248 0.466
O 4b 0.620 0.747 0.330
O 4b 0.819 0.249 0.780
O 2a 0.618 0.500 0.668
O 2a 0.989 0.000 0.978
O 2a 0.781 0.000 0.109
O 2a 0.929 0.500 0.112
Ba has 9 O at 2.63–2.90 Å; Sr has 7 O at 2.49–2.64 Å; V has 4 or 5 O at 1.62–1.97 Å, not counting any longer bonds; Pb has 5 O at 2.28–2.61 Å.
